# Ordering by a cluster expansion and Monte Carlo: LuTa3SeBr22

DFT here is VASP in r²SCAN+rVV10.

## The cells

The lattice of LuTa3SeBr22 (F1), in its primitive cell (Å, degrees and fractional coordinates), with the shared sites' fillings Se 0.25, Ta 0.75
P1; a 6.567, b 11.268, c 12.396, α 113.6, β 95.2, γ 94.8
Se/Ta 0.304 0.568 0.545
Br 0.462 0.400 0.574
Br 0.111 0.448 0.354
Br 0.625 0.614 0.438
Br 0.193 0.798 0.530
Br 0.558 0.251 0.245
Br 0.709 0.975 0.618
Br 0.383 0.039 0.384
Br 0.836 0.858 0.297
Br 0.273 0.148 0.704
Br 0.485 0.904 0.083
Br 0.538 0.754 0.743
Br 0.898 0.204 0.463
Br 0.121 0.939 0.843
Br 0.027 0.578 0.659
Br 0.996 0.075 0.160
Br 0.638 0.114 0.924
Br 0.173 0.310 0.023
Br 0.752 0.478 0.102
Br 0.343 0.517 0.892
Br 0.829 0.340 0.790
Br 0.261 0.658 0.201
Br 0.915 0.688 0.970
Lu 0.504 0.819 0.391
Se/Ta 0.024 0.485 0.976
Se/Ta 0.703 0.070 0.260
Se/Ta 0.407 0.984 0.753

The last line of VASP's OSZICAR on the fine mesh, in eV for the primitive cell
F1-1, 27 atoms: 1 F= -.51860257E+03 E0= -.51860257E+03  d E =-.137409E-23
F1-2, 54 atoms: 1 F= -.10371271E+04 E0= -.10371271E+04  d E =-.489900E-21
O3, 54 atoms: 1 F= -.10371266E+04 E0= -.10371266E+04  d E =-.120532E-39
O4, 54 atoms: 1 F= -.10371237E+04 E0= -.10371237E+04  d E =-.152803E-25
O5, 54 atoms: 1 F= -.10371124E+04 E0= -.10371124E+04  d E =-.523921E-27
O6, 27 atoms: 1 F= -.51851383E+03 E0= -.51851383E+03  d E =-.584247E-18
O7, 54 atoms: 1 F= -.10364943E+04 E0= -.10364943E+04  d E =-.540684E-15
O8, 54 atoms: 1 F= -.10363426E+04 E0= -.10363426E+04  d E =-.436677E-21
O9, 54 atoms: 1 F= -.10363016E+04 E0= -.10363016E+04  d E =-.972145E-19
O10, 54 atoms: 1 F= -.10362280E+04 E0= -.10362280E+04  d E =-.864950E-19
O11, 54 atoms: 1 F= -.10361059E+04 E0= -.10361059E+04  d E =-.166505E-18
O12, 54 atoms: 1 F= -.10357819E+04 E0= -.10357819E+04  d E =-.466018E-16
F1-SQS, 54 atoms: 1 F= -.10357070E+04 E0= -.10357070E+04  d E =-.314389E-32
O14, 27 atoms: 1 F= -.51770859E+03 E0= -.51770859E+03  d E =-.469789E-14
O15, 27 atoms: 1 F= -.51711868E+03 E0= -.51711868E+03  d E =-.131688E-30

Orderings in DFT, in meV per atom from the lowest. Those without an earlier name are named O with their rank
| Ordering | Atoms | Space group | Volume (Å³/atom) | Gap in r²SCAN+rVV10 (eV) | DFT | Predicted with it left out |
| --- | --- | --- | --- | --- | --- | --- |
| F1-1 | 27 | P1 | 31.67 | 1.740 | 0.00 | 0.15 |
| F1-2 | 54 | P1 | 31.51 | 1.720 | 1.44 | 1.48 |
| O3 | 54 | P1 | 31.49 | 1.729 | 1.45 | 1.48 |
| O4 | 54 | P1 | 31.49 | 1.725 | 1.51 | 1.45 |
| O5 | 54 | P1 | 31.53 | 1.678 | 1.72 | 1.64 |
| O6 | 27 | P1 | 31.50 | 1.678 | 3.29 | 3.44 |
| O7 | 54 | P1 | 31.31 | 1.516 | 13.16 | 15.02 |
| O8 | 54 | P1 | 31.49 | 1.694 | 15.97 | 15.92 |
| O9 | 54 | P1 | 31.48 | 1.641 | 16.73 | 17.00 |
| O10 | 54 | P1 | 31.38 | 1.605 | 18.10 | 18.37 |
| O11 | 54 | P1 | 31.36 | 1.533 | 20.36 | 19.99 |
| O12 | 54 | P1 | 31.47 | 1.204 | 26.36 | 25.41 |
| F1-SQS | 54 | P1 | 31.44 | 1.137 | 27.74 | 28.70 |
| O14 | 27 | P1 | 31.44 | 1.661 | 33.11 | 33.32 |
| O15 | 27 | P1 | 31.26 | 0.969 | 54.96 | 51.98 |

## The lowest new orderings as DFT relaxed them

O6: a 6.633, b 11.342, c 12.496, α 113.3, β 95.5, γ 95.3
Ta 0.311 0.572 0.550
Br 0.455 0.393 0.570
Br 0.116 0.448 0.356
Br 0.621 0.608 0.437
Br 0.188 0.786 0.522
Br 0.553 0.247 0.244
Br 0.720 0.979 0.613
Br 0.386 0.033 0.376
Br 0.829 0.859 0.294
Br 0.275 0.156 0.709
Br 0.486 0.900 0.083
Br 0.539 0.736 0.734
Br 0.893 0.196 0.458
Br 0.129 0.949 0.852
Br 0.026 0.575 0.656
Br 0.991 0.074 0.159
Br 0.640 0.119 0.923
Br 0.168 0.316 0.026
Br 0.762 0.487 0.107
Br 0.346 0.525 0.901
Br 0.830 0.350 0.794
Br 0.268 0.661 0.201
Br 0.928 0.696 0.977
Lu 0.508 0.819 0.400
Ta 0.029 0.492 0.981
Ta 0.698 0.065 0.259
Se 0.402 0.994 0.756
Energy 3.29 meV per atom.

O14: a 6.640, b 11.331, c 12.491, α 113.8, β 95.3, γ 94.5
Ta 0.313 0.571 0.543
Br 0.473 0.407 0.577
Br 0.114 0.449 0.355
Br 0.617 0.619 0.442
Br 0.197 0.798 0.532
Br 0.563 0.252 0.243
Br 0.698 0.973 0.619
Br 0.367 0.041 0.391
Br 0.841 0.849 0.304
Br 0.268 0.143 0.700
Br 0.482 0.905 0.078
Br 0.536 0.757 0.742
Br 0.900 0.218 0.471
Br 0.126 0.934 0.839
Br 0.038 0.584 0.659
Br 0.991 0.078 0.163
Br 0.639 0.108 0.922
Br 0.174 0.309 0.019
Br 0.761 0.479 0.103
Br 0.342 0.518 0.896
Br 0.827 0.342 0.790
Br 0.265 0.647 0.199
Br 0.926 0.690 0.978
Lu 0.498 0.826 0.383
Ta 0.025 0.485 0.977
Se 0.704 0.074 0.262
Ta 0.411 0.981 0.749
Energy 33.11 meV per atom.

O15: a 6.671, b 11.251, c 12.408, α 113.6, β 94.8, γ 94.5
Ta 0.312 0.573 0.544
Br 0.472 0.408 0.581
Br 0.124 0.454 0.353
Br 0.629 0.617 0.443
Br 0.203 0.802 0.533
Br 0.567 0.255 0.246
Br 0.703 0.976 0.622
Br 0.401 0.047 0.387
Br 0.845 0.865 0.300
Br 0.274 0.147 0.703
Br 0.500 0.904 0.090
Br 0.534 0.757 0.743
Br 0.899 0.204 0.463
Br 0.124 0.933 0.840
Br 0.040 0.582 0.660
Br 0.003 0.075 0.161
Br 0.634 0.113 0.927
Br 0.151 0.295 0.020
Br 0.734 0.479 0.107
Br 0.326 0.502 0.877
Br 0.817 0.337 0.793
Br 0.266 0.668 0.206
Br 0.897 0.687 0.960
Lu 0.510 0.819 0.387
Se 0.009 0.481 0.975
Ta 0.712 0.072 0.262
Ta 0.412 0.984 0.754
Energy 54.96 meV per atom.

## Every temperature

Canonical Monte Carlo (mchammer), cooling 16 boxes of 12×6×6 cells with 1728 shared sites, for about 218 kept sweeps at each temperature. Energies are from the lowest ordering in DFT, and ± is the standard error over the boxes. Vibrations are left out. The random limit has 24.41 meV per atom (± 1.23 over refits, for its height over the lowest ordering's fitted energy), and an entropy of 0.0833 k per atom, from which the rest is integrated. Its error grows on cooling, and can take it below zero
| T (K) | Energy (meV/atom) | Heat capacity (k per shared site) | Entropy (k/atom) | Free energy (meV/atom) |
| --- | --- | --- | --- | --- |
| 40000 | 21.85 ± 0.02 | 0.004 ± 0.000 | 0.0829 | −264.03 |
| 16000 | 18.74 ± 0.02 | 0.023 ± 0.001 | 0.0814 | −93.43 |
| 9000 | 15.11 ± 0.02 | 0.068 ± 0.003 | 0.0777 | −45.15 |
| 6000 | 11.81 ± 0.02 | 0.112 ± 0.003 | 0.0724 | −25.62 |
| 4000 | 8.25 ± 0.01 | 0.166 ± 0.005 | 0.0638 | −13.73 |
| 3000 | 5.97 ± 0.01 | 0.188 ± 0.004 | 0.0561 | −8.52 |
| 2909 | 5.74 ± 0.01 | 0.196 ± 0.003 | 0.0552 | −8.09 |
| 2792 | 5.45 ± 0.00 | 0.193 ± 0.003 | 0.0540 | −7.54 |
| 2676 | 5.16 ± 0.01 | 0.200 ± 0.003 | 0.0527 | −7.00 |
| 2560 | 4.87 ± 0.00 | 0.199 ± 0.003 | 0.0514 | −6.48 |
| 2400 | 4.46 ± 0.00 | 0.197 ± 0.003 | 0.0495 | −5.79 |
| 2327 | 4.27 ± 0.00 | 0.200 ± 0.002 | 0.0486 | −5.48 |
| 2210 | 3.97 ± 0.01 | 0.194 ± 0.003 | 0.0471 | −4.99 |
| 2094 | 3.68 ± 0.00 | 0.203 ± 0.003 | 0.0455 | −4.53 |
| 2000 | 3.44 ± 0.00 | 0.197 ± 0.003 | 0.0442 | −4.17 |
| 1861 | 3.09 ± 0.00 | 0.191 ± 0.003 | 0.0420 | −3.65 |
| 1700 | 2.68 ± 0.00 | 0.184 ± 0.005 | 0.0394 | −3.09 |
| 1450 | 2.09 ± 0.01 | 0.179 ± 0.009 | 0.0350 | −2.28 |
| 1200 | 1.53 ± 0.01 | 0.156 ± 0.010 | 0.0300 | −1.58 |
| 1050 | 1.23 ± 0.01 | 0.120 ± 0.009 | 0.0270 | −1.21 |
| 900 | 0.94 ± 0.01 | 0.105 ± 0.009 | 0.0235 | −0.88 |
| 780 | 0.79 ± 0.01 | 0.074 ± 0.007 | 0.0214 | −0.65 |
| 680 | 0.66 ± 0.01 | 0.047 ± 0.006 | 0.0192 | −0.47 |
| 600 | 0.57 ± 0.01 | 0.042 ± 0.009 | 0.0176 | −0.34 |
| 520 | 0.49 ± 0.01 | 0.031 ± 0.007 | 0.0160 | −0.23 |
| 450 | 0.42 ± 0.01 | 0.022 ± 0.004 | 0.0144 | −0.13 |
| 390 | 0.34 ± 0.01 | 0.033 ± 0.006 | 0.0122 | −0.07 |
| 340 | 0.27 ± 0.01 | 0.044 ± 0.008 | 0.0097 | −0.02 |
| 300 | 0.19 ± 0.01 | 0.038 ± 0.007 | 0.0071 | 0.01 |
| 260 | 0.15 ± 0.01 | 0.028 ± 0.005 | 0.0053 | 0.03 |
| 225 | 0.11 ± 0.00 | 0.027 ± 0.005 | 0.0032 | 0.05 |
| 195 | 0.08 ± 0.00 | 0.012 ± 0.002 | 0.0014 | 0.05 |
| 170 | 0.05 ± 0.00 | 0.013 ± 0.003 | 0.0001 | 0.05 |
| 145 | 0.04 ± 0.00 | 0.011 ± 0.003 | −0.0008 | 0.05 |
| 125 | 0.03 ± 0.00 | 0.011 ± 0.005 | −0.0017 | 0.05 |
| 105 | 0.03 ± 0.00 | 0.003 ± 0.002 | −0.0022 | 0.05 |
| 90 | 0.03 ± 0.00 | 0.002 ± 0.001 | −0.0023 | 0.04 |
| 75 | 0.03 ± 0.00 | 0.001 ± 0.001 | −0.0024 | 0.04 |
| 62 | 0.03 ± 0.00 | 0.000 ± 0.000 | −0.0025 | 0.04 |
| 50 | 0.03 ± 0.00 | 0.002 ± 0.002 | −0.0026 | 0.04 |
| 40 | 0.02 ± 0.00 | 0.000 ± 0.000 | −0.0027 | 0.03 |

Order of Se/Ta in those boxes. α is the Warren–Cowley parameter of a shell, with its number of neighbours: negative where unlike neighbours are commoner than by chance. The strongest wave's share of the occupations' variance, and the correlation beyond a quarter of the box along each axis (a root mean square), are near 0 without long-range order. Both leave out the order that comes from each element's preference for kinds of site, which the next table has, so they are also 0 in a crystal that is fully ordered in that way
| T (K) | α at 4.30 Å (0.5) | α at 6.14 Å (3) | α at 6.57 Å (2) | α at 6.76 Å (1) | α at 7.00 Å (1) | Strongest wave | Far along a | Far along b | Far along c |
| --- | --- | --- | --- | --- | --- | --- | --- | --- | --- |
| 40000 | −0.106 | −0.003 | 0.002 | 0.033 | 0.022 | 0.014 | 0.03 | 0.03 | 0.03 |
| 16000 | −0.251 | −0.021 | 0.021 | 0.077 | 0.057 | 0.014 | 0.02 | 0.03 | 0.03 |
| 9000 | −0.440 | −0.057 | 0.059 | 0.118 | 0.117 | 0.014 | 0.03 | 0.03 | 0.03 |
| 6000 | −0.621 | −0.106 | 0.112 | 0.152 | 0.177 | 0.014 | 0.03 | 0.03 | 0.03 |
| 4000 | −0.852 | −0.178 | 0.188 | 0.174 | 0.261 | 0.015 | 0.03 | 0.03 | 0.03 |
| 3000 | −1.038 | −0.231 | 0.248 | 0.182 | 0.331 | 0.015 | 0.03 | 0.03 | 0.03 |
| 2909 | −1.058 | −0.237 | 0.253 | 0.182 | 0.338 | 0.015 | 0.03 | 0.03 | 0.03 |
| 2792 | −1.087 | −0.244 | 0.262 | 0.183 | 0.348 | 0.015 | 0.03 | 0.03 | 0.03 |
| 2676 | −1.116 | −0.251 | 0.270 | 0.182 | 0.360 | 0.015 | 0.03 | 0.03 | 0.03 |
| 2560 | −1.144 | −0.258 | 0.277 | 0.180 | 0.371 | 0.015 | 0.03 | 0.03 | 0.03 |
| 2400 | −1.186 | −0.268 | 0.289 | 0.178 | 0.389 | 0.015 | 0.03 | 0.03 | 0.03 |
| 2327 | −1.205 | −0.273 | 0.295 | 0.177 | 0.396 | 0.015 | 0.03 | 0.03 | 0.03 |
| 2210 | −1.239 | −0.280 | 0.305 | 0.173 | 0.411 | 0.015 | 0.03 | 0.03 | 0.03 |
| 2094 | −1.273 | −0.287 | 0.313 | 0.169 | 0.424 | 0.016 | 0.03 | 0.03 | 0.03 |
| 2000 | −1.299 | −0.292 | 0.321 | 0.164 | 0.437 | 0.016 | 0.03 | 0.03 | 0.03 |
| 1861 | −1.344 | −0.300 | 0.334 | 0.157 | 0.455 | 0.016 | 0.03 | 0.03 | 0.03 |
| 1700 | −1.396 | −0.308 | 0.348 | 0.145 | 0.481 | 0.016 | 0.03 | 0.03 | 0.03 |
| 1450 | −1.476 | −0.319 | 0.375 | 0.121 | 0.522 | 0.016 | 0.03 | 0.03 | 0.03 |
| 1200 | −1.556 | −0.327 | 0.407 | 0.082 | 0.574 | 0.015 | 0.03 | 0.03 | 0.03 |
| 1050 | −1.597 | −0.330 | 0.434 | 0.052 | 0.610 | 0.015 | 0.03 | 0.03 | 0.03 |
| 900 | −1.629 | −0.332 | 0.488 | −0.001 | 0.665 | 0.014 | 0.02 | 0.02 | 0.03 |
| 780 | −1.649 | −0.333 | 0.508 | −0.025 | 0.691 | 0.013 | 0.02 | 0.02 | 0.02 |
| 680 | −1.659 | −0.333 | 0.555 | −0.063 | 0.730 | 0.012 | 0.02 | 0.02 | 0.02 |
| 600 | −1.663 | −0.333 | 0.600 | −0.097 | 0.763 | 0.011 | 0.02 | 0.02 | 0.02 |
| 520 | −1.665 | −0.333 | 0.640 | −0.126 | 0.793 | 0.009 | 0.02 | 0.02 | 0.02 |
| 450 | −1.667 | −0.333 | 0.678 | −0.152 | 0.818 | 0.008 | 0.02 | 0.02 | 0.02 |
| 390 | −1.667 | −0.333 | 0.732 | −0.187 | 0.854 | 0.007 | 0.01 | 0.01 | 0.01 |
| 340 | −1.667 | −0.333 | 0.790 | −0.222 | 0.889 | 0.006 | 0.01 | 0.01 | 0.01 |
| 300 | −1.667 | −0.333 | 0.850 | −0.255 | 0.922 | 0.004 | 0.01 | 0.01 | 0.01 |
| 260 | −1.667 | −0.333 | 0.887 | −0.275 | 0.942 | 0.003 | 0.00 | 0.01 | 0.01 |
| 225 | −1.667 | −0.333 | 0.926 | −0.295 | 0.962 | 0.002 | 0.00 | 0.00 | 0.00 |
| 195 | −1.667 | −0.333 | 0.954 | −0.310 | 0.976 | 0.001 | 0.00 | 0.00 | 0.00 |
| 170 | −1.667 | −0.333 | 0.973 | −0.320 | 0.986 | 0.001 | 0.00 | 0.00 | 0.00 |
| 145 | −1.667 | −0.333 | 0.983 | −0.325 | 0.992 | 0.000 | 0.00 | 0.00 | 0.00 |
| 125 | −1.667 | −0.333 | 0.992 | −0.330 | 0.996 | 0.000 | 0.00 | 0.00 | 0.00 |
| 105 | −1.667 | −0.333 | 0.997 | −0.332 | 0.998 | 0.000 | 0.00 | 0.00 | 0.00 |
| 90 | −1.667 | −0.333 | 0.998 | −0.332 | 0.999 | 0.000 | 0.00 | 0.00 | 0.00 |
| 75 | −1.667 | −0.333 | 0.999 | −0.333 | 0.999 | 0.000 | 0.00 | 0.00 | 0.00 |
| 62 | −1.667 | −0.333 | 0.999 | −0.333 | 1.000 | 0.000 | 0.00 | 0.00 | 0.00 |
| 50 | −1.667 | −0.333 | 1.000 | −0.333 | 1.000 | 0.000 | 0.00 | 0.00 | 0.00 |
| 40 | −1.667 | −0.333 | 1.000 | −0.333 | 1.000 | 0.000 | 0.00 | 0.00 | 0.00 |

The three sizes side by side, as 4×4×4 / 12×4×4 / 12×6×6 cells, with about 2667 / 1034 / 218 kept sweeps at each temperature. A larger box whose energy stays above a smaller one's may have fallen out of equilibrium, and its entropy is then too high
| T (K) | Energy (meV/atom) | Heat capacity (k per shared site) | Strongest wave of Se/Ta |
| --- | --- | --- | --- |
| 40000 | 21.83 / 21.85 / 21.85 | 0.00 / 0.00 / 0.00 | 0.07 / 0.03 / 0.01 |
| 16000 | 18.67 / 18.69 / 18.74 | 0.02 / 0.02 / 0.02 | 0.07 / 0.03 / 0.01 |
| 9000 | 15.08 / 15.11 / 15.11 | 0.06 / 0.07 / 0.07 | 0.07 / 0.03 / 0.01 |
| 6000 | 11.76 / 11.79 / 11.81 | 0.11 / 0.11 / 0.11 | 0.07 / 0.03 / 0.01 |
| 4000 | 8.22 / 8.29 / 8.25 | 0.17 / 0.17 / 0.17 | 0.07 / 0.03 / 0.01 |
| 3000 | 5.90 / 5.95 / 5.97 | 0.20 / 0.19 / 0.19 | 0.07 / 0.03 / 0.02 |
| 2909 | 5.68 / 5.72 / 5.74 | 0.20 / 0.20 / 0.20 | 0.07 / 0.03 / 0.01 |
| 2792 | 5.37 / 5.44 / 5.45 | 0.19 / 0.19 / 0.19 | 0.07 / 0.03 / 0.02 |
| 2676 | 5.10 / 5.16 / 5.16 | 0.20 / 0.20 / 0.20 | 0.07 / 0.03 / 0.02 |
| 2560 | 4.81 / 4.84 / 4.87 | 0.21 / 0.20 / 0.20 | 0.07 / 0.03 / 0.02 |
| 2400 | 4.38 / 4.45 / 4.46 | 0.20 / 0.20 / 0.20 | 0.07 / 0.03 / 0.02 |
| 2327 | 4.21 / 4.26 / 4.27 | 0.20 / 0.20 / 0.20 | 0.07 / 0.03 / 0.02 |
| 2210 | 3.89 / 3.96 / 3.97 | 0.20 / 0.20 / 0.19 | 0.07 / 0.03 / 0.02 |
| 2094 | 3.59 / 3.66 / 3.68 | 0.20 / 0.20 / 0.20 | 0.07 / 0.03 / 0.02 |
| 2000 | 3.35 / 3.43 / 3.44 | 0.20 / 0.20 / 0.20 | 0.07 / 0.03 / 0.02 |
| 1861 | 3.02 / 3.07 / 3.09 | 0.20 / 0.20 / 0.19 | 0.07 / 0.03 / 0.02 |
| 1700 | 2.62 / 2.66 / 2.68 | 0.19 / 0.19 / 0.18 | 0.07 / 0.03 / 0.02 |
| 1450 | 2.01 / 2.06 / 2.09 | 0.18 / 0.18 / 0.18 | 0.07 / 0.03 / 0.02 |
| 1200 | 1.44 / 1.52 / 1.53 | 0.16 / 0.16 / 0.16 | 0.07 / 0.03 / 0.02 |
| 1050 | 1.13 / 1.21 / 1.23 | 0.15 / 0.13 / 0.12 | 0.07 / 0.03 / 0.01 |
| 900 | 0.88 / 0.94 / 0.94 | 0.12 / 0.13 / 0.10 | 0.06 / 0.03 / 0.01 |
| 780 | 0.73 / 0.75 / 0.79 | 0.09 / 0.09 / 0.07 | 0.06 / 0.02 / 0.01 |
| 680 | 0.63 / 0.65 / 0.66 | 0.08 / 0.08 / 0.05 | 0.05 / 0.02 / 0.01 |
| 600 | 0.53 / 0.52 / 0.57 | 0.08 / 0.07 / 0.04 | 0.05 / 0.02 / 0.01 |
| 520 | 0.43 / 0.42 / 0.49 | 0.09 / 0.09 / 0.03 | 0.04 / 0.02 / 0.01 |
| 450 | 0.36 / 0.33 / 0.42 | 0.10 / 0.07 / 0.02 | 0.03 / 0.01 / 0.01 |
| 390 | 0.27 / 0.28 / 0.34 | 0.10 / 0.10 / 0.03 | 0.02 / 0.01 / 0.01 |
| 340 | 0.21 / 0.21 / 0.27 | 0.11 / 0.08 / 0.04 | 0.02 / 0.01 / 0.01 |
| 300 | 0.15 / 0.15 / 0.19 | 0.08 / 0.06 / 0.04 | 0.01 / 0.01 / 0.00 |
| 260 | 0.10 / 0.10 / 0.15 | 0.08 / 0.06 / 0.03 | 0.01 / 0.00 / 0.00 |
| 225 | 0.07 / 0.07 / 0.11 | 0.06 / 0.05 / 0.03 | 0.00 / 0.00 / 0.00 |
| 195 | 0.05 / 0.05 / 0.08 | 0.05 / 0.03 / 0.01 | 0.00 / 0.00 / 0.00 |
| 170 | 0.04 / 0.04 / 0.05 | 0.03 / 0.02 / 0.01 | 0.00 / 0.00 / 0.00 |
| 145 | 0.03 / 0.03 / 0.04 | 0.02 / 0.01 / 0.01 | 0.00 / 0.00 / 0.00 |
| 125 | 0.03 / 0.03 / 0.03 | 0.01 / 0.01 / 0.01 | 0.00 / 0.00 / 0.00 |
| 105 | 0.03 / 0.03 / 0.03 | 0.00 / 0.00 / 0.00 | 0.00 / 0.00 / 0.00 |
| 90 | 0.02 / 0.02 / 0.03 | 0.00 / 0.00 / 0.00 | 0.00 / 0.00 / 0.00 |
| 75 | 0.02 / 0.02 / 0.03 | 0.00 / 0.00 / 0.00 | 0.00 / 0.00 / 0.00 |
| 62 | 0.02 / 0.02 / 0.03 | 0.00 / 0.00 / 0.00 | 0.00 / 0.00 / 0.00 |
| 50 | 0.02 / 0.02 / 0.03 | 0.00 / 0.00 / 0.00 | 0.00 / 0.00 / 0.00 |
| 40 | 0.02 / 0.02 / 0.02 | 0.00 / 0.00 / 0.00 | 0.00 / 0.00 / 0.00 |
